# Thermodynamic integration for S2: MgCu2Se3O8

Its self-consistent runs, the preliminary ones and those for corrections included. Energies and band edges depend on the cutoff and k-points, and different programs and functionals share no zero
| Program | Functional | Cutoff (eV) | Cell | Å³/atom | k-points | Energy (eV) | Pressure (GPa) | Largest force (eV/Å) |
| --- | --- | --- | --- | --- | --- | --- | --- | --- |
| VASP | r2scan+rvv10 | 600 | Cu8Mg4Se12O32 | 13.459 | 8 | −515.13689 | −0.039 | 0.0409 |
| VASP | r2scan+rvv10 | 600 | Cu16Mg8Se24O64 | 18.708 | 3 | −992.63763 | −0.652 | 5.7175 |
| VASP | r2scan+rvv10 | 600 | Cu16Mg8Se24O64 | 16.374 | 3 | −994.88049 | 0.165 | 7.5641 |
| VASP | r2scan+rvv10 | 600 | Cu16Mg8Se24O64 | 14.260 | 3 | −1009.89320 | −0.875 | 4.2938 |
| VASP | r2scan+rvv10 | 600 | Cu16Mg8Se24O64 | 13.576 | 3 | −1025.12839 | 0.149 | 2.9718 |
| VASP | r2scan+rvv10 | 600 | Cu16Mg8Se24O64 | 23.485 | 3 | −964.34202 | −1.432 | 6.9775 |
| VASP | r2scan+rvv10 | 600 | Cu16Mg8Se24O64 | 17.970 | 3 | −981.69791 | −2.713 | 6.7859 |
| VASP | r2scan+rvv10 | 600 | Cu16Mg8Se24O64 | 15.715 | 3 | −1000.37329 | −1.500 | 6.6318 |
| VASP | r2scan+rvv10 | 600 | Cu16Mg8Se24O64 | 13.928 | 3 | −1014.84045 | −0.925 | 4.4082 |
| VASP | r2scan+rvv10 | 600 | Cu16Mg8Se24O64 | 19.496 | 3 | −981.72221 | −1.542 | 6.8051 |
| VASP | r2scan+rvv10 | 600 | Cu16Mg8Se24O64 | 14.377 | 3 | −1014.70253 | −1.663 | 3.9342 |
| VASP | r2scan+rvv10 | 600 | Cu16Mg8Se24O64 | 13.700 | 3 | −1023.90735 | 0.757 | 4.0793 |
| VASP | r2scan+rvv10 | 600 | Cu16Mg8Se24O64 | 13.677 | 3 | −1019.30289 | 0.393 | 3.9270 |
| VASP | r2scan+rvv10 | 600 | Cu16Mg8Se24O64 | 20.785 | 3 | −963.84926 | −1.273 | 7.5315 |
